# Thermal expansion and heat capacity: TiXeO3, polymorph S15

The nominal charges in TiXeO3 are Ti +4, Xe +2 and O -2.

The phonons here are calculated in the learned interatomic potential that was used for the structure search.

## Polymorph S15

The structure (P1, 60 atoms) was taken from DFT and relaxed again in the learned potential, since phonons need a structure at rest in the forces that are used. Its volume went from 23.434 to 23.803 Å³ per atom, a change of 1.6%, and the furthest that an atom moved within the cell was 0.491 Å. The conventional cell is then a = 7.455, b = 8.930 and c = 21.938 Å, with α = 101.9°, β = 92.0° and γ = 90.0°.

The force constants come from moving each of the 60 atoms of the primitive cell by ±0.02 Å along three axes, in a supercell of 1800 atoms whose shortest repeat is 37.7 Å. On a mesh of 10×8×4 wave vectors, which avoids Γ, the frequencies reach 47.62 THz and average 9.52 THz. As interpolated, the lowest is imaginary, at 0.54i THz, and the 0.10% of the modes that are imaginary or under 0.1 THz are left out of every sum.

The softest interpolated modes were calculated again in supercells that hold their wave vectors, which are given in the conventional cell's reciprocal axes.

| q | Atoms in the supercell | Lowest mode as interpolated (THz) | Calculated directly (THz) |
| --- | --- | --- | --- |
| (0, 0, 1/2) | 120 | 0.89i | 0.03 |

The harmonic modes give the following.

| T (K) | Heat capacity at a fixed cell (J/(K mol of atoms)) | Vibrational entropy (J/(K mol of atoms)) |
| --- | --- | --- |
| 50 | 9.18 | 11.04 |
| 100 | 12.36 | 18.41 |
| 150 | 14.96 | 23.94 |
| 200 | 17.00 | 28.53 |
| 250 | 18.56 | 32.50 |
| 300 | 19.74 | 35.99 |
| 350 | 20.64 | 39.11 |
| 400 | 21.33 | 41.91 |
| 450 | 21.87 | 44.45 |
| 500 | 22.30 | 46.78 |
| 600 | 22.94 | 50.91 |
| 700 | 23.37 | 54.48 |
| 800 | 23.68 | 57.62 |
| 900 | 23.91 | 60.42 |
| 1000 | 24.08 | 62.95 |

As a test, six supercells were drawn from the harmonic phonons' own distribution of displacements, with zero-point motion. This is the rms force that the harmonic constants miss in them, as a share of the whole, at the first of 100, 300 and 600 K where it passes 40%. The test's supercell is smaller than the phonons', and has harmonic constants of its own. A large share need not shift an element's mean frequency much.

| T (K) | All atoms of S15 | O | Ti | Xe |
| --- | --- | --- | --- | --- |
| 100 | 97% | 101% | 18% | 60% |

Polymorph S15's thermal expansion couldn't be calculated. In the learned potential its stiffness matrix has an eigenvalue of 0.0 GPa, so it doesn't resist every strain and has no expansion to first order. For these phonons DFT's structure of S15 was relaxed afresh in the learned potential, which changed it by 1.6% in volume and up to 0.49 Å in an atom's place. The phonons are those of the result, which can differ from the search's structure too. With the force constants interpolated between the supercell's own wave vectors, S15 has imaginary modes down to 0.89i THz, which are left out of any sum that meets them. At q = (0, 0, 1/2) in the conventional cell's reciprocal axes, interpolation gives 0.89i THz, and a supercell that holds that wave vector gives 0.03 THz. So that mode is an artefact of the interpolation. False softness tends to overstate the atoms' thermal motion, and makes other values that hang on the lowest modes less sure. The potential has no spins, so magnetic order, its heat capacity and its coupling to the lattice are left out. In S15 97% of the rms force at 100 K isn't harmonic, so its values at that temperature and above are rough. No separate long-range electric term is added to the phonons, so the splitting of longitudinal from transverse optical modes is missing at Γ and rough near it. Values above room temperature assume that the phase survives.
